# Thermal expansion and heat capacity: SrCuHg3Au2I12, polymorph S34

The nominal charges in SrCuHg3Au2I12 are Sr +2, Cu +2, Hg +2, Au +1 and I -1.

Thermal expansion and heat capacity of polymorph S34, from harmonic phonons in the learned potential
| At 300 K | Value | Error bar | The bar covers |
| --- | --- | --- | --- |
| Volume expansion, first order (10⁻⁶/K) | 86.1 | ±10.9 | supercell, mesh and strain; the two theories |
| Volume expansion, quasi-harmonic over volume (10⁻⁶/K) | 96.6 | ±16.2 | the two theories; the fit's range |
| Grüneisen parameter, αBV/Cv | 0.90 | ±0.11 | supercell, mesh and strain; the two theories |
| Cp (J/(K mol of atoms)) | 25.10 | ±0.15 | supercell, mesh and strain; the expansion's bar |
| Vibrational entropy (J/(K mol of atoms)) | 55.01 | ±0.01 | supercell, mesh and strain |
| Static bulk modulus (GPa) | 11.3 | ±0.1 | supercell, mesh and strain |
| Bulk modulus, quasi-harmonic over volume (GPa) | 9.6 | ±0.8 | the fit's range |
| Cp (J/(g K)) | 0.179 | ±0.001 | supercell, mesh and strain; the expansion's bar |
| Debye temperature of the hot limit, from the mean square frequency (K) | 178 | not calculated | nothing |

Linear expansion of S34 at 300 K, to first order (10⁻⁶/K)
| Run | Along a | Along b | Along c | Least principal value | Middle | Greatest |
| --- | --- | --- | --- | --- | --- | --- |
| Main | 20.6 | 42.4 | 23.8 | 16.3 | 23.8 | 46.1 |
| Repeated with other settings | 20.1 | 34.5 | 36.9 | 17.5 | 30.3 | 41.4 |

Against temperature
| T (K) | Volume expansion, first order (10⁻⁶/K) | Volume expansion, quasi-harmonic over volume (10⁻⁶/K) | Cp, first order (J/(g K)) | Bulk modulus, quasi-harmonic over volume (GPa) |
| --- | --- | --- | --- | --- |
| 100 | 81.0 | 86.8 | 0.156 | 10.7 |
| 200 | 85.3 | 93.5 | 0.174 | 10.1 |
| 300 | 86.1 | 96.6 | 0.179 | 9.6 |
| 400 | 86.5 | 98.8 | 0.181 | 9.0 |
| 600 | 86.7 | none | 0.185 | none |

Sources of the error bar on the first-order volume expansion of S34, added in quadrature
| Source | Arithmetic | Change (10⁻⁶/K) |
| --- | --- | --- |
| supercell, mesh and strain | 89.15 − 86.14 | 3.01 |
| the two theories | 96.57 − 86.14 | 10.43 |

Limits and warnings
No bar covers anharmonicity beyond the quasi-harmonic level or the functional's error. Over all directions, the two runs' linear expansions of S34 differ by up to 19.4 × 10⁻⁶/K, or 65% of the range of the main run's principal values, so the anisotropy isn't resolved.
In S34 51% of the rms force at 600 K isn't harmonic, so its values at that temperature and above are rough.
For Cu in S34 53% of the rms force isn't harmonic at 300 K, so that element's motion is rough from there.
No separate long-range electric term is added to the phonons, so the splitting of longitudinal from transverse optical modes is missing at Γ and rough near it.
Values above room temperature assume that the phase survives.

Wall time and hardware
The relaxation and the phonons at rest, under strain and at each volume, with their tests, in the learned potential, for S34 (38 atoms in the cell): 10 s on one H100 and 20 CPU cores, both shared with up to five other calculations.


The route over volume fits a parabola to the phonons' free energy and entropy. On the same volumes, other polynomials give:
| T (K) | Fit | Volume expansion (10⁻⁶/K) | Bulk modulus (GPa) |
| --- | --- | --- | --- |
| 400 | Parabola, as above | 98.8 | 9.0 |
| 400 | Cubic | 154.5 | 6.1 |
| 400 | Quartic | 228.1 | 4.1 |
So these quasi-harmonic values hang on the fit's order, which no bar covers. The higher orders also follow the noise more, so they
  don't replace the parabola's.